# A search for the easiest sulfiding for F1-4: Cs5NaSb2O8

Its self-consistent runs, the preliminary ones and those for corrections included. Energies and band edges depend on the cutoff and k-points, and different programs and functionals share no zero
| Program | Functional | Cutoff (eV) | Cell | Å³/atom | k-points | Energy (eV) | Pressure (GPa) | Largest force (eV/Å) |
| --- | --- | --- | --- | --- | --- | --- | --- | --- |
| VASP | r2scan+rvv10 (spin) | 500 | Cs12Sb4O16 | 25.550 | 5 | −564.87356 |  | 0.0951 |
| VASP | r2scan+rvv10 | 600 | Cs12Sb4O16 | 24.922 | 3 | −564.91133 | −0.054 | 0.0094 |
| VASP | r2scan+rvv10 | 600 | Cs12Sb4O16 | 24.922 | 12 | −564.92032 | −0.058 | 0.0087 |
| VASP | r2scan+rvv10 (spin) | 500 | Na6Sb2O8 | 12.112 | 14 | −146.60357 |  | 0.0642 |
| VASP | r2scan+rvv10 | 600 | Na6Sb2O8 | 11.930 | 8 | −146.61776 | −0.022 | 0.0168 |
| VASP | r2scan+rvv10 | 600 | Na6Sb2O8 | 11.930 | 40 | −146.62027 | −0.018 | 0.0121 |
| VASP | r2scan+rvv10 | 600 | S1H2 | 650.000 | 1 | −14.82476 | −0.001 | 0.0002 |
| VASP | r2scan+rvv10 | 600 | O1H2 | 650.000 | 1 | −15.06425 | −0.002 | 0.0013 |
| VASP | r2scan+rvv10 | 600 | O1H2 | 650.000 | 1 | −15.06426 | −0.002 | 0.0012 |
| VASP | r2scan+rvv10 (spin) | 500 | Cs8S4O16 | 20.219 | 6 | −392.22580 |  | 0.1029 |
| VASP | r2scan+rvv10 | 600 | Cs8S4O16 | 19.586 | 5 | −392.36311 | 0.080 | 0.0259 |
| VASP | r2scan+rvv10 | 600 | Cs8S4O16 | 19.586 | 16 | −392.36359 | 0.042 | 0.0255 |
| VASP | r2scan+rvv10 (spin) | 500 | Cs16Sb8O20 | 27.087 | 4 | −812.58089 |  | 0.1561 |
| VASP | r2scan+rvv10 | 600 | Cs16Sb8O20 | 25.998 | 3 | −812.73009 | −0.001 | 0.0113 |
| VASP | r2scan+rvv10 | 600 | Cs16Sb8O20 | 25.998 | 10 | −812.74645 | −0.023 | 0.0215 |
| VASP | r2scan+rvv10 (spin) | 500 | Cs12Sb4O12 | 27.629 | 4 | −533.09168 |  | 0.0519 |
| VASP | r2scan+rvv10 | 600 | Cs12Sb4O12 | 26.754 | 2 | −533.13695 | 0.045 | 0.0040 |
| VASP | r2scan+rvv10 | 600 | Cs12Sb4O12 | 26.754 | 6 | −533.14551 | 0.051 | 0.0033 |
| VASP | r2scan+rvv10 (spin) | 500 | Cs12Sb4S12 | 39.610 | 2 | −543.47593 |  | 0.0870 |
| VASP | r2scan+rvv10 | 600 | Cs12Sb4S12 | 38.144 | 2 | −543.58506 | 0.017 | 0.0071 |
| VASP | r2scan+rvv10 | 600 | Cs12Sb4S12 | 38.144 | 4 | −543.58842 | 0.012 | 0.0088 |
